# Core levels in the ground state: CeTm3Ga2, polymorph F1 (part 2 of 2)

Calculated with VASP (r²SCAN).

CeTm3Ga2 is treated as an alloy, with no charges.

## CeTm3Ga2, polymorph F1, ordering F1-50

A level's depth is the Fermi level less its own energy:

| Site | Shell | Depth in r²SCAN (eV) | Depth in LAK (eV) |
| --- | --- | --- | --- |
| Ga1 | 2p | 1117.072 | 1123.686 |
| Ga2 | 2p | 1116.932 | 1123.526 |
| Ga3 | 2p | 1117.034 | 1123.657 |
| Ga4 | 2p | 1116.912 | 1123.496 |
| Ga5 | 2p | 1116.928 | 1123.530 |
| Ga6 | 2p | 1117.012 | 1123.639 |
| Ga7 | 2p | 1116.978 | 1123.578 |
| Ga8 | 2p | 1117.075 | 1123.696 |
| Ga9 | 2p | 1117.038 | 1123.653 |
| Ga10 | 2p | 1116.929 | 1123.543 |
| Ga11 | 2p | 1117.006 | 1123.624 |
| Ga12 | 2p | 1116.932 | 1123.552 |
| Ga13 | 2p | 1117.008 | 1123.606 |
| Ga14 | 2p | 1117.017 | 1123.638 |
| Ga15 | 2p | 1116.936 | 1123.542 |
| Ga16 | 2p | 1117.078 | 1123.697 |
| Ce1 | 3d | 888.294 | 895.653 |
| Ce2 | 3d | 888.198 | 895.585 |
| Ce3 | 3d | 887.889 | 895.193 |
| Ce4 | 3d | 888.093 | 895.602 |
| Ce5 | 3d | 887.860 | 895.364 |
| Ce6 | 3d | 887.764 | 895.143 |
| Ce7 | 3d | 887.908 | 895.411 |
| Ce8 | 3d | 888.165 | 895.487 |
| Tm1 | 3d | 1488.141 | 1497.834 |
| Tm2 | 3d | 1488.130 | 1497.814 |
| Tm3 | 3d | 1488.174 | 1497.867 |
| Tm4 | 3d | 1488.297 | 1497.986 |
| Tm5 | 3d | 1488.114 | 1497.807 |
| Tm6 | 3d | 1488.239 | 1497.942 |
| Tm7 | 3d | 1488.105 | 1497.794 |
| Tm8 | 3d | 1488.301 | 1498.009 |
| Tm9 | 3d | 1488.224 | 1497.917 |
| Tm10 | 3d | 1488.240 | 1497.945 |
| Tm11 | 3d | 1488.380 | 1498.076 |
| Tm12 | 3d | 1488.196 | 1497.894 |
| Tm13 | 3d | 1488.135 | 1497.824 |
| Tm14 | 3d | 1488.143 | 1497.840 |
| Tm15 | 3d | 1488.284 | 1497.983 |
| Tm16 | 3d | 1488.322 | 1498.024 |
| Tm17 | 3d | 1488.259 | 1497.963 |
| Tm18 | 3d | 1488.067 | 1497.746 |
| Tm19 | 3d | 1488.226 | 1497.926 |
| Tm20 | 3d | 1488.289 | 1497.983 |
| Tm21 | 3d | 1488.230 | 1497.942 |
| Tm22 | 3d | 1488.294 | 1498.005 |
| Tm23 | 3d | 1488.292 | 1497.994 |
| Tm24 | 3d | 1487.992 | 1497.687 |

## Ce, a competing phase

Within 0.02 Å its space group is Fm-3m, and its cell of 1 atom has these vectors in Å, which fix x, y and z: a₁ = (0.0000, 2.3107, 2.3107); a₂ = (2.3107, 0.0000, 2.3107); a₃ = (2.3107, 2.3107, 0.0000). Each atom's number in VASP's tables for this cell (a supercell has its own), its site and its fractional coordinates are:

```
  1 Ce1   0.50000 0.50000 0.50000
```

| Site | Atoms in the cell | Neighbours (within 1.2 times either atom's nearest, as they are or scaled by covalent radii, with no atom but hydrogen between; a cation among anions lists only those) |
| --- | --- | --- |
| Ce1 | 1 | 12 Ce at 3.27 Å |

The ground state in r²SCAN, on a 12×12×12 mesh, where the Fermi level is at 10.4249 eV. Its core levels, by atom, are:

```
       N       E                     dE             d eps       ncg     rms          rms(c)
DAV:  10    -0.308342642799E+02   -0.11725E-07   -0.35910E-08  1224   0.143E-03
   1 F= -.30834264E+02 E0= -.30830700E+02  d E =-.712908E-02

the core state eigenenergies are
   1-  1s -40387.1352  2s  -6484.9178  2p  -5813.4000  3s  -1397.7826  3p  -1183.0565
       3d   -878.5319  4s   -276.8339  4p   -206.0303  4d   -103.6098
```

The ground state in LAK, on a 12×12×12 mesh, where the Fermi level is at 10.7816 eV. Its core levels, by atom, are:

```
       N       E                     dE             d eps       ncg     rms          rms(c)
DAV:  11     0.371292717197E+02   -0.14338E-06   -0.12222E-08  1224   0.959E-04
   1 F= 0.37129272E+02 E0= 0.37132520E+02  d E =-.649706E-02

the core state eigenenergies are
   1-  1s -40414.3086  2s  -6500.6186  2p  -5830.4256  3s  -1404.0980  3p  -1189.6480
       3d   -886.1303  4s   -280.2023  4p   -209.2725  4d   -106.3867
```

A level's depth is the Fermi level less its own energy:

| Site | Shell | Depth in r²SCAN (eV) | Depth in LAK (eV) |
| --- | --- | --- | --- |
| Ce1 | 3d | 888.957 | 896.912 |

## Shifts

A shift is a site's depth less the mean of that element's depths in the reference, weighted by atoms.

| Line | Phase | Site | Atoms | Reference | That shell's level, without the hole (eV) |
| --- | --- | --- | --- | --- | --- |
| Ce 3d | F1-1 | Ce1 | 2 | Ce | -0.61 ± 0.73 |
| Ce 3d | F1-1 | Ce2 | 2 | Ce | +0.02 ± 0.11 |
| Ce 3d | F1-50 | Ce1 | 1 | Ce | -0.66 ± 0.60 |
| Ce 3d | F1-50 | Ce2 | 1 | Ce | -0.76 ± 0.57 |
| Ce 3d | F1-50 | Ce3 | 1 | Ce | -1.07 ± 0.65 |
| Ce 3d | F1-50 | Ce4 | 1 | Ce | -0.86 ± 0.45 |
| Ce 3d | F1-50 | Ce5 | 1 | Ce | -1.10 ± 0.45 |
| Ce 3d | F1-50 | Ce6 | 1 | Ce | -1.19 ± 0.58 |
| Ce 3d | F1-50 | Ce7 | 1 | Ce | -1.05 ± 0.45 |
| Ce 3d | F1-50 | Ce8 | 1 | Ce | -0.79 ± 0.63 |
| Ce 3d | Ce | Ce1 | 1 | Ce | the reference |

## Wall times

Each is the whole time from the start to the converged result. Like runs can differ several times over from one machine to another.

```
VASP, r²SCAN, core levels, CeTm3Ga2 (F1-1), 24 atoms, 500 eV, 7×4×3 k-points: 313.1 min on 16 virtual CPU cores (AMD EPYC)
VASP, LAK, core levels, CeTm3Ga2 (F1-1), 24 atoms, 500 eV, 7×4×3 k-points: 65.1 min on 16 virtual CPU cores (AMD EPYC)
VASP, r²SCAN, core levels, CeTm3Ga2 (F1-50), 48 atoms, 500 eV, 4×4×3 k-points: 245.5 min on 60 virtual CPU cores (AMD EPYC)
VASP, LAK, core levels, CeTm3Ga2 (F1-50), 48 atoms, 500 eV, 4×4×3 k-points: 241.9 min on 60 virtual CPU cores (AMD EPYC)
VASP, r²SCAN, core levels, Ce, 1 atoms, 500 eV, 12×12×12 k-points: 0.33 min on 16 virtual CPU cores (AMD EPYC)
VASP, LAK, core levels, Ce, 1 atoms, 500 eV, 12×12×12 k-points: 0.27 min on 16 virtual CPU cores (AMD EPYC)
```
